# More states and competing phases in DFT: Y12ZnSn4

DFT here is VASP in r²SCAN+rVV10.

S1087, as DFT relaxed it:
I4/m; a 15.017, b 15.017, c 4.219, α 90.0, β 90.0, γ 90.0
Y 8h 0.130 0.526 0.500
Y 8h 0.364 0.583 0.500
Y 8h 0.813 0.695 0.500
Zn 2b 0.000 0.000 0.500
Sn 8h 0.056 0.772 0.500
Y has 10 to 12 neighbours at 3.19–4.00 Å; Zn has 8 neighbours at 3.19 Å; Sn has 11 neighbours at 3.23–3.85 Å.

The relaxation of S1087 on the coarser k-mesh, printed by the script:
step   energy/eV  volume/Å³  force/(eV/Å)  pressure/GPa  cycles
   1  -354.44878    469.005        0.1462         0.618      12
   2  -354.46644    478.369        0.1359        -0.285      15
   3    -354.475    475.065        0.0258         0.141      14
   4  -354.47496    475.801        0.0232        -0.034      15
   5  -354.47588    475.731        0.0074         0.011      16

VASP's OSZICAR for S1087, on the final 8×3×3 k-mesh:
       N       E                     dE             d eps       ncg     rms          rms(c)
DAV:   1    -0.354464186068E+03   -0.35446E+03   -0.57135E+00 14528   0.164E+01    0.624E+00
DAV:   2    -0.354464900626E+03   -0.71456E-03   -0.50378E-01 16320   0.105E+01    0.487E+00
DAV:   3    -0.354488528629E+03   -0.23628E-01   -0.23721E-01 17080   0.399E+00    0.236E+00
DAV:   4    -0.354491949398E+03   -0.34208E-02   -0.10957E-01 17080   0.201E+00    0.106E+00
DAV:   5    -0.354487459076E+03    0.44903E-02   -0.30188E-02 16728   0.202E+00    0.300E-01
DAV:   6    -0.354487781079E+03   -0.32200E-03   -0.69660E-03 17080   0.760E-01    0.135E-01
DAV:   7    -0.354487873864E+03   -0.92785E-04   -0.13208E-03 17048   0.409E-01    0.799E-02
DAV:   8    -0.354487855417E+03    0.18447E-04   -0.44656E-04 16840   0.184E-01    0.425E-02
DAV:   9    -0.354487839485E+03    0.15932E-04   -0.10576E-04 12304   0.113E-01    0.102E-02
DAV:  10    -0.354487841682E+03   -0.21968E-05   -0.21207E-05  8608   0.548E-02
   1 F= -.35448784E+03 E0= -.35445150E+03  d E =-.726735E-01

S259, as DFT relaxed it:
Cm; a 17.187, b 5.032, c 12.624, α 90.0, β 119.0, γ 90.0
Y 2a 0.767 0.500 0.790
Y 2a 0.476 0.000 0.808
Y 2a 0.564 0.000 0.429
Y 2a 0.510 0.500 0.584
Y 2a 0.631 0.500 0.908
Y 2a 0.811 0.000 0.998
Y 2a 0.821 0.000 0.654
Y 2a 0.471 0.000 0.102
Y 2a 0.101 0.000 0.166
Y 2a 0.689 0.500 0.472
Y 2a 0.254 0.500 0.355
Y 2a 0.320 0.000 0.220
Zn 2a 0.942 0.000 0.918
Sn 2a 0.161 0.500 0.076
Sn 2a 0.458 0.500 0.279
Sn 2a 0.383 0.000 0.511
Sn 2a 0.641 0.000 0.730
Y has 8 to 14 neighbours at 2.87–4.04 Å; Zn has 8 neighbours at 2.87–3.32 Å; Sn has 10 neighbours at 3.09–3.72 Å.

The relaxation of S259 on the coarser k-mesh, printed by the script:
step   energy/eV  volume/Å³  force/(eV/Å)  pressure/GPa  cycles
   1  -354.71839    469.818        0.1744         0.771      14
   2  -354.73962    479.273        0.1757        -0.325      16
   3  -354.78462    476.902        0.0952         0.057      14
   4   -354.7898    476.947        0.0745         0.031      14
   5  -354.80173     477.01        0.0976         0.047      15
   6  -354.81616    477.039        0.1661         0.117      15
   7  -354.82973    477.731        0.1077        -0.003      15
   8  -354.84175    477.665        0.0994        -0.008      14
   9  -354.85854    477.175        0.0908         0.031      15
  10  -354.86331    477.252        0.0539         0.009      17
  11   -354.8629    477.065        0.0758         0.067      14
  12  -354.86388    477.067         0.049         0.018      14
  13  -354.86626    477.326        0.0314         0.036      15
  14  -354.86675    477.342        0.0204         0.016      16
  15  -354.86684    477.387         0.005          0.04      18

VASP's OSZICAR for S259, on the final 7×4×3 k-mesh:
       N       E                     dE             d eps       ncg     rms          rms(c)
DAV:   1    -0.354881422062E+03   -0.35488E+03   -0.59225E+00 18302   0.165E+01    0.581E+00
DAV:   2    -0.354874241028E+03    0.71810E-02   -0.68849E-01 19760   0.102E+01    0.464E+00
DAV:   3    -0.354886116514E+03   -0.11875E-01   -0.26994E-01 20942   0.397E+00    0.339E+00
DAV:   4    -0.354898203448E+03   -0.12087E-01   -0.16383E-01 20664   0.379E+00    0.105E+00
DAV:   5    -0.354892308732E+03    0.58947E-02   -0.49594E-02 20260   0.267E+00    0.267E-01
DAV:   6    -0.354892836529E+03   -0.52780E-03   -0.89139E-03 20976   0.892E-01    0.157E-01
DAV:   7    -0.354892906141E+03   -0.69612E-04   -0.20144E-03 20946   0.461E-01    0.972E-02
DAV:   8    -0.354892904657E+03    0.14840E-05   -0.59904E-04 20984   0.212E-01    0.413E-02
DAV:   9    -0.354892887539E+03    0.17118E-04   -0.15968E-04 16656   0.121E-01    0.126E-02
DAV:  10    -0.354892886957E+03    0.58278E-06   -0.38254E-05 10912   0.660E-02
   1 F= -.35489289E+03 E0= -.35486378E+03  d E =-.582188E-01

S1630, as DFT relaxed it:
Cm; a 19.474, b 4.733, c 14.009, α 90.0, β 132.9, γ 90.0
Y 2a 0.037 0.000 0.156
Y 2a 0.964 0.000 0.831
Y 2a 0.094 0.000 0.454
Y 2a 0.614 0.000 0.067
Y 2a 0.372 0.000 0.903
Y 2a 0.986 0.500 0.509
Y 2a 0.127 0.000 0.726
Y 2a 0.860 0.000 0.287
Y 2a 0.718 0.500 0.043
Y 2a 0.293 0.500 0.972
Y 2a 0.191 0.500 0.385
Y 2a 0.835 0.500 0.606
Zn 2a 0.907 0.000 0.557
Sn 2a 0.756 0.500 0.303
Sn 2a 0.228 0.500 0.671
Sn 2a 0.953 0.500 0.225
Sn 2a 0.066 0.500 0.803
Y has 9 to 12 neighbours at 3.05–3.98 Å; Zn has 8 neighbours at 3.05–3.23 Å; Sn has 10 or 12 neighbours at 3.15–3.65 Å.

The relaxation of S1630 on the coarser k-mesh, printed by the script:
step   energy/eV  volume/Å³  force/(eV/Å)  pressure/GPa  cycles
   1  -354.03995    465.825        0.2266         0.735      13
   2  -354.05397    475.203        0.2228        -0.317      16
   3  -354.10967    472.786        0.1099         0.001      14
   4  -354.11316    472.637        0.0473          0.03      15
   5  -354.11423    472.765        0.0066         0.019      16

VASP's OSZICAR for S1630, on the final 8×4×4 k-mesh:
       N       E                     dE             d eps       ncg     rms          rms(c)
DAV:   1    -0.354207346718E+03   -0.35421E+03   -0.61990E+00 24048   0.168E+01    0.802E+00
DAV:   2    -0.354224058125E+03   -0.16711E-01   -0.22663E+00 26600   0.108E+01    0.722E+00
DAV:   3    -0.354102234495E+03    0.12182E+00   -0.98865E-01 27704   0.467E+00    0.457E+00
DAV:   4    -0.354137091544E+03   -0.34857E-01   -0.29314E-01 27432   0.409E+00    0.193E+00
DAV:   5    -0.354124775350E+03    0.12316E-01   -0.12122E-01 27088   0.230E+00    0.713E-01
DAV:   6    -0.354123941862E+03    0.83349E-03   -0.25011E-02 27648   0.155E+00    0.407E-01
DAV:   7    -0.354123727923E+03    0.21394E-03   -0.55988E-03 27744   0.632E-01    0.284E-01
DAV:   8    -0.354123768728E+03   -0.40805E-04   -0.13717E-03 27776   0.337E-01    0.180E-01
DAV:   9    -0.354123721900E+03    0.46828E-04   -0.48092E-04 27744   0.202E-01    0.600E-02
DAV:  10    -0.354123705216E+03    0.16684E-04   -0.14304E-04 23744   0.112E-01    0.207E-02
DAV:  11    -0.354123701396E+03    0.38200E-05   -0.21667E-05 13224   0.653E-02
   1 F= -.35412370E+03 E0= -.35407937E+03  d E =-.886678E-01

Y2Zn, as DFT relaxed it:
Pnma; a 6.830, b 4.996, c 9.002, α 90.0, β 90.0, γ 90.0
Y 4c 0.335 0.750 0.579
Y 4c 0.015 0.250 0.689
Zn 4c 0.767 0.750 0.599
Y has 11 or 12 neighbours at 2.94–3.65 Å; Zn has 7 neighbours at 2.94–3.13 Å.

The relaxation of Y2Zn on the coarser k-mesh, printed by the script:
step   energy/eV  volume/Å³  force/(eV/Å)  pressure/GPa  cycles
   1   -197.8917     310.32        0.0577        -0.519      10
   2  -197.89098    304.154        0.0593           0.6      13
   3  -197.90296    307.263         0.023         0.056      14
   4  -197.90334      307.2        0.0056         0.053      15

VASP's OSZICAR for Y2Zn, on the final 7×5×4 k-mesh:
       N       E                     dE             d eps       ncg     rms          rms(c)
DAV:   1    -0.198111280744E+03   -0.19811E+03   -0.49021E+00 10304   0.198E+01    0.363E+00
DAV:   2    -0.197929313271E+03    0.18197E+00   -0.18619E+00 10944   0.161E+01    0.377E+00
DAV:   3    -0.197915024905E+03    0.14288E-01   -0.10256E-01 10216   0.408E+00    0.295E+00
DAV:   4    -0.197915369126E+03   -0.34422E-03   -0.48603E-02  8960   0.146E+00    0.533E-01
DAV:   5    -0.197914241182E+03    0.11279E-02   -0.73157E-03 10752   0.468E-01    0.277E-01
DAV:   6    -0.197914247073E+03   -0.58912E-05   -0.42688E-04 11296   0.129E-01    0.383E-02
DAV:   7    -0.197914235142E+03    0.11932E-04   -0.52058E-05  9096   0.388E-02    0.121E-02
DAV:   8    -0.197914228305E+03    0.68362E-05   -0.31304E-06  4848   0.151E-02    0.843E-03
DAV:   9    -0.197914221936E+03    0.63694E-05   -0.24034E-06  4656   0.237E-02    0.419E-03
DAV:  10    -0.197914222106E+03   -0.16939E-06   -0.13696E-06  4584   0.166E-02
   1 F= -.19791422E+03 E0= -.19790454E+03  d E =-.193580E-01

Y2Sn, as DFT relaxed it:
Pnma; a 6.809, b 4.819, c 10.252, α 90.0, β 90.0, γ 90.0
Y 4c 0.664 0.750 0.547
Y 4c 0.928 0.250 0.707
Sn 4c 0.201 0.750 0.632
Y has 12 neighbours at 3.14–3.85 Å; Sn has 10 neighbours at 3.14–3.76 Å.

The relaxation of Y2Sn on the coarser k-mesh, printed by the script:
step   energy/eV  volume/Å³  force/(eV/Å)  pressure/GPa  cycles
   1  -266.53627    338.934        0.1404        -0.536      12
   2  -266.53428    332.194        0.1437         0.618      13
   3  -266.55906    335.865        0.0276         0.036      12
   4  -266.56165    336.177        0.0154         0.041      12
   5  -266.56172    336.379        0.0014        -0.009      14

VASP's OSZICAR for Y2Sn, on the final 7×5×4 k-mesh:
       N       E                     dE             d eps       ncg     rms          rms(c)
DAV:   1    -0.266568839297E+03   -0.26657E+03   -0.35115E+00 11456   0.117E+01    0.279E+00
DAV:   2    -0.266594340946E+03   -0.25502E-01   -0.24570E-01 12752   0.452E+00    0.297E+00
DAV:   3    -0.266597198935E+03   -0.28580E-02   -0.24741E-02 12808   0.101E+00    0.274E+00
DAV:   4    -0.266604674873E+03   -0.74759E-02   -0.67352E-02 11568   0.206E+00    0.512E-01
DAV:   5    -0.266604199100E+03    0.47577E-03   -0.68117E-03 12160   0.826E-01    0.374E-01
DAV:   6    -0.266603710432E+03    0.48867E-03   -0.20594E-03 12296   0.363E-01    0.195E-01
DAV:   7    -0.266603712551E+03   -0.21192E-05   -0.53101E-04 11432   0.168E-01    0.901E-02
DAV:   8    -0.266603691767E+03    0.20785E-04   -0.91414E-05  8720   0.103E-01    0.684E-02
DAV:   9    -0.266603684925E+03    0.68411E-05   -0.12419E-05  6168   0.678E-02    0.360E-02
DAV:  10    -0.266603680130E+03    0.47956E-05   -0.21928E-05  7000   0.409E-02    0.131E-02
DAV:  11    -0.266603679412E+03    0.71790E-06   -0.35200E-06  5208   0.464E-02
   1 F= -.26660368E+03 E0= -.26658980E+03  d E =-.277551E-01
